# Self-consistent phonons for NaCuAgO2: NaCuAgAuO2

Its self-consistent runs, the preliminary ones and those for corrections included. Energies and band edges depend on the cutoff and k-points, and different programs and functionals share no zero. A gap that is reported also takes in k-points off these meshes
| Program | Functional | Cutoff (eV) | Cell | Å³/atom | k-points | Energy (eV) | Band edges on its mesh (eV) | Pressure (GPa) | Largest force (eV/Å) |
| --- | --- | --- | --- | --- | --- | --- | --- | --- | --- |
| Our DFT code | r2scan+rvv10 (spin) | 500 | Na4Ag4Cu4O8 | 12.427 | 14 | −67425.77861 | 10.2928 11.2494 | 0.168 | 0.0431 |
| Our DFT code | r2scan+rvv10 (spin) | 500 | Na4Ag4Cu4O8 | 12.500 | 24 | −67425.78001 | 10.2232 11.1962 | −0.003 | 0.0032 |
| Our DFT code | r2scan+rvv10 (spin) | 500 | Na4Ag4Cu4O8 | 12.500 | 46 | −67425.78019 | 10.2232 11.1453 | −0.005 | 0.0029 |
| Our DFT code | r2scan+rvv10 (spin) | 500 | Na4Ag4Cu4O8 | 12.500 | 42 | −67425.78023 | 10.2206 11.1503 | −0.005 | 0.0029 |
| Our DFT code | r2scan+rvv10 (spin) | 500 | Na4Ag4Cu4O8 | 12.500 | 54 | −67425.78025 | 10.1699 11.1552 | −0.005 | 0.0028 |
| Our DFT code | r2scan+rvv10 (spin) | 500 | Na16Ag16Cu16O32 | 12.982 | 14 | −269692.16693 | 9.9087 10.0617 | −1.025 | 5.2715 |
| Our DFT code | r2scan+rvv10 (spin) | 500 | Na16Ag16Cu16O32 | 12.982 | 14 | −269692.90426 |  | −1.225 | 3.9140 |
| Our DFT code | r2scan+rvv10 (spin) | 500 | Na16Ag16Cu16O32 | 12.982 | 14 | −269693.21039 | 9.8873 10.0027 | −0.332 | 3.7542 |
| Our DFT code | r2scan+rvv10 (spin) | 500 | Na16Ag16Cu16O32 | 12.982 | 14 | −269692.91284 | 9.8531 10.0236 | 0.336 | 3.9618 |
| Our DFT code | r2scan+rvv10 (spin) | 500 | Na16Ag16Cu16O32 | 12.982 | 14 | −269692.98640 | 9.8120 9.9053 | −1.580 | 3.8414 |
| Our DFT code | r2scan+rvv10 (spin) | 500 | Na16Ag16Cu16O32 | 12.982 | 14 | −269694.83076 | 9.8107 10.2160 | −0.960 | 3.4128 |
| Our DFT code | r2scan+rvv10 (spin) | 500 | Na16Ag16Cu16O32 | 12.982 | 14 | −269692.93584 | 10.0456 10.2197 | −0.765 | 6.1619 |
| Our DFT code | r2scan+rvv10 (spin) | 500 | Na16Ag16Cu16O32 | 12.982 | 14 | −269691.77356 | 10.0455 10.0897 | 0.212 | 3.9207 |
| Our DFT code | r2scan+rvv10 (spin) | 500 | Na16Ag16Cu16O32 | 12.982 | 14 | −269692.06893 | 9.8231 9.8405 | −0.660 | 6.1944 |
| Our DFT code | r2scan+rvv10 (spin) | 500 | Na16Ag16Cu16O32 | 12.982 | 14 | −269692.72832 | 9.6497 10.0765 | −1.541 | 4.1793 |
| Our DFT code | r2scan+rvv10 (spin) | 500 | Na16Ag16Cu16O32 | 12.982 | 14 | −269692.10082 | 9.7811 9.8554 | −0.271 | 4.2244 |
| Our DFT code | r2scan+rvv10 (spin) | 500 | Na16Ag16Cu16O32 | 12.982 | 14 | −269691.71613 | 9.6776 9.9944 | −0.653 | 4.1650 |
| Our DFT code | r2scan+rvv10 (spin) | 500 | Na16Ag16Cu16O32 | 12.982 | 14 | −269690.26332 |  | 0.289 | 3.9969 |
| Our DFT code | r2scan+rvv10 (spin) | 500 | Na16Ag16Cu16O32 | 12.982 | 14 | −269693.94111 | 9.9088 9.9840 | −1.445 | 2.9442 |
